# A search for the first reaction for S60: SrCoCu3O4

Its self-consistent runs, the preliminary ones and those for corrections included. Energies and band edges depend on the cutoff and k-points, and different programs and functionals share no zero
| Program | Functional | Cutoff (eV) | Cell | Å³/atom | k-points | Energy (eV) | Pressure (GPa) | Largest force (eV/Å) |
| --- | --- | --- | --- | --- | --- | --- | --- | --- |
| VASP | r2scan+rvv10 (spin) | 500 | Co1Cu1O2 | 9.812 | 28 | −39.24350 |  | 2.4470 |
| VASP | r2scan+rvv10 (spin) | 600 | Co1Cu1O2 | 10.813 | 35 | −39.69738 | 0.169 | 0.0181 |
| VASP | r2scan+rvv10 | 500 | Co1Cu1O2 | 10.813 | 49 | −40.15103 |  | 1.9113 |
| VASP | r2scan+rvv10 (spin) | 500 | Co1Cu1O2 | 10.813 | 49 | −39.66591 |  | 0.0392 |
| VASP | r2scan+rvv10 (spin) | 500 | Co1Cu1O2 | 10.813 | 49 | −39.66591 |  | 0.0374 |
| VASP | r2scan+rvv10 (spin) | 500 | Co2Cu2O4 | 10.813 | 64 | −79.56245 |  | 0.3225 |
| VASP | r2scan+rvv10 (spin) | 500 | Co1Cu1O2 | 10.813 | 48 | −39.66749 |  | 0.0426 |
| VASP | r2scan+rvv10 (spin) | 500 | Co2Cu2O4 | 10.813 | 64 | −79.56251 |  | 0.3192 |
| VASP | r2scan+rvv10 (spin) | 500 | Co2Cu2O4 | 10.813 | 24 | −79.36574 |  | 0.0813 |
| VASP | r2scan+rvv10 (spin) | 500 | Co4Cu4O8 | 10.813 | 38 | −158.84919 |  | 0.2413 |
| VASP | r2scan+rvv10 (spin) | 500 | Co2Cu2O4 | 10.813 | 57 | −79.52525 |  | 0.4729 |
| VASP | r2scan+rvv10 (spin) | 500 | Co4Cu4O8 | 10.813 | 66 | −158.89254 |  | 0.1581 |
| VASP | r2scan+rvv10 (spin) | 500 | Co1Cu1O2 | 10.813 | 60 | −39.66673 |  | 0.0396 |
| VASP | r2scan+rvv10 | 600 | Co1Cu1O2 | 9.697 | 35 | −40.59644 | −0.027 | 0.0093 |
| VASP | r2scan+rvv10 | 600 | Co1Cu1O2 | 9.697 | 66 | −40.59691 | −0.117 | 0.0083 |
| VASP | r2scan+rvv10 (spin) | 500 | Co1Cu1O2 | 9.697 | 49 | −39.18510 |  | 2.5704 |
| VASP | r2scan+rvv10 (spin) | 500 | Co1Cu1O2 | 9.697 | 49 | −40.55959 |  | 0.0131 |
| VASP | r2scan+rvv10 (spin) | 500 | Co2Cu2O4 | 9.697 | 67 | −81.11891 |  | 0.0141 |
| VASP | r2scan+rvv10 (spin) | 500 | Co2Cu2O4 | 9.697 | 67 | −81.11891 |  | 0.0145 |
| VASP | r2scan+rvv10 (spin) | 500 | Co2Cu2O4 | 9.697 | 57 | −81.12028 |  | 0.0141 |
| VASP | r2scan+rvv10 (spin) | 500 | Co1Cu1O2 | 9.697 | 48 | −40.56024 |  | 0.0134 |
| VASP | r2scan+rvv10 (spin) | 600 | Co1Cu1O2 | 9.691 | 35 | −40.59638 | 0.030 | 0.0009 |
| VASP | r2scan+rvv10 (spin) | 600 | Co1Cu1O2 | 9.692 | 35 | −40.59639 | 0.101 | 0.0005 |
| VASP | r2scan+rvv10 (spin) | 500 | Sr2Cu2O4 | 14.267 | 16 | −98.96668 |  | 0.0604 |
| VASP | r2scan+rvv10 (spin) | 600 | Sr2Cu2O4 | 14.047 | 22 | −99.01411 | 0.021 | 0.0129 |
| VASP | r2scan+rvv10 (spin) | 600 | Sr2Cu2O4 | 14.046 | 22 | −99.01410 | −0.006 | 0.0133 |
| VASP | r2scan+rvv10 (spin) | 500 | Sr2Cu2O4 | 14.047 | 40 | −98.99516 |  | 0.2481 |
| VASP | r2scan+rvv10 | 500 | Sr2Cu2O4 | 14.047 | 40 | −98.97624 |  | 0.2541 |
| VASP | r2scan+rvv10 (spin) | 500 | Sr2Cu2O4 | 14.047 | 40 | −98.97620 |  | 0.2501 |
| VASP | r2scan+rvv10 (spin) | 500 | Sr4Cu4O8 | 14.047 | 28 | −197.95447 |  | 0.0581 |
| VASP | r2scan+rvv10 | 500 | Sr2Cu2O4 | 14.047 | 43 | −98.98448 |  | 0.4307 |
| VASP | r2scan+rvv10 (spin) | 500 | Sr4Cu4O8 | 14.047 | 50 | −198.33200 |  | 0.1606 |
| VASP | r2scan+rvv10 | 500 | Sr2Cu2O4 | 14.047 | 45 | −98.98464 |  | 0.4299 |
| VASP | r2scan+rvv10 (spin) | 500 | Sr4Cu4O8 | 14.047 | 28 | −197.99005 |  | 0.2693 |
| VASP | r2scan+rvv10 (spin) | 600 | Sr4Cu4O8 | 14.060 | 10 | −198.30923 | 0.042 | 0.0190 |
| VASP | r2scan+rvv10 | 600 | C1O2 | 650.000 | 1 | −25.19197 | −0.000 | 0.0070 |
| VASP | r2scan+rvv10 | 600 | C1O2 | 650.000 | 1 | −25.19196 | −0.000 | 0.0071 |
| VASP | r2scan+rvv10 (spin) | 500 | C4O8 | 17.268 | 4 | −101.83379 |  | 0.3835 |
| VASP | r2scan+rvv10 | 600 | C4O8 | 13.412 | 4 | −102.13509 | −0.075 | 0.0238 |
| VASP | r2scan+rvv10 | 600 | C4O8 | 13.446 | 4 | −102.13466 | −0.008 | 0.0006 |
| VASP | r2scan+rvv10 | 600 | C4O8 | 13.446 | 15 | −102.13500 | −0.185 | 0.0004 |
| VASP | r2scan+rvv10 (spin) | 500 | C4O8 | 14.733 | 6 | −102.00402 |  | 0.3249 |
| VASP | r2scan+rvv10 | 600 | C4O8 | 13.441 | 4 | −102.13432 | −0.038 | 0.0099 |
| VASP | r2scan+rvv10 | 600 | C4O8 | 13.441 | 15 | −102.13514 | −0.208 | 0.0097 |
| VASP | r2scan+rvv10 (spin) | 500 | C2O4 | 14.759 | 18 | −50.96311 |  | 0.3321 |
| VASP | r2scan+rvv10 | 600 | C2O4 | 13.429 | 15 | −51.01568 | −0.078 | 0.0307 |
| VASP | r2scan+rvv10 | 600 | C2O4 | 13.429 | 60 | −51.01582 | −0.232 | 0.0301 |
| VASP | r2scan+rvv10 (spin) | 500 | Cu2O2 | 10.677 | 42 | −35.73753 |  | 0.0055 |
| VASP | r2scan+rvv10 (spin) | 600 | Cu2O2 | 10.638 | 57 | −35.72753 | −0.049 | 0.0028 |
| VASP | r2scan+rvv10 | 500 | Cu2O2 | 10.638 | 86 | −35.61277 |  | 0.0047 |
| VASP | r2scan+rvv10 (spin) | 500 | Cu2O2 | 10.638 | 86 | −35.73979 |  | 0.0046 |
| VASP | r2scan+rvv10 (spin) | 500 | Cu2O2 | 10.638 | 86 | −35.78829 |  | 0.0045 |
| VASP | r2scan+rvv10 (spin) | 500 | Cu4O4 | 10.638 | 48 | −71.57899 |  | 0.0021 |
| VASP | r2scan+rvv10 (spin) | 500 | Cu4O4 | 10.638 | 48 | −71.57279 |  | 0.0023 |
| VASP | r2scan+rvv10 (spin) | 500 | Cu4O4 | 10.638 | 50 | −71.60525 |  | 0.1669 |
| VASP | r2scan+rvv10 (spin) | 500 | Cu2O2 | 10.638 | 95 | −35.73916 |  | 0.0037 |
| VASP | r2scan+rvv10 (spin) | 500 | Cu8O8 | 10.638 | 24 | −143.19536 |  | 0.0030 |
| VASP | r2scan+rvv10 (spin) | 500 | Cu4O4 | 10.638 | 44 | −71.63943 |  | 0.0031 |
| VASP | r2scan+rvv10 (spin) | 500 | Cu2O2 | 10.638 | 88 | −35.73871 |  | 0.0046 |
| VASP | r2scan+rvv10 (spin) | 600 | Cu4O4 | 10.655 | 21 | −71.61340 | 0.177 | 0.0060 |
| VASP | r2scan+rvv10 | 600 | Cu2O2 | 10.623 | 57 | −35.60779 | −0.073 | 0.0115 |
| VASP | r2scan+rvv10 (spin) | 600 | Cu4O4 | 10.655 | 58 | −71.61332 | −0.104 | 0.0072 |
| VASP | r2scan+rvv10 | 600 | Cu2O2 | 10.623 | 728 | −35.60753 | −0.064 | 0.0119 |
| VASP | r2scan+rvv10 (spin) | 500 | Sr4C4O12 | 12.900 | 10 | −236.97039 |  | 0.2003 |
| VASP | r2scan+rvv10 | 600 | Sr4C4O12 | 12.672 | 8 | −237.03718 | 0.018 | 0.0065 |
| VASP | r2scan+rvv10 | 600 | Sr4C4O12 | 12.672 | 24 | −237.03838 | −0.060 | 0.0082 |
| VASP | r2scan+rvv10 (spin) | 500 | Sr2Cu3O5 | 13.140 | 14 | −116.83040 |  | 0.0753 |
| VASP | r2scan+rvv10 (spin) | 600 | Sr2Cu3O5 | 13.012 | 18 | −116.79939 | −0.071 | 0.0051 |
| VASP | r2scan+rvv10 | 500 | Sr2Cu3O5 | 13.012 | 27 | −116.80950 |  | 0.1953 |
| VASP | r2scan+rvv10 (spin) | 500 | Sr2Cu3O5 | 13.012 | 27 | −116.82128 |  | 0.0838 |
| VASP | r2scan+rvv10 (spin) | 500 | Sr2Cu3O5 | 13.012 | 27 | −116.81662 |  | 0.2720 |
| VASP | r2scan+rvv10 (spin) | 500 | Sr4Cu6O10 | 13.012 | 18 | −233.65290 |  | 0.1194 |
| VASP | r2scan+rvv10 (spin) | 500 | Sr2Cu3O5 | 13.012 | 33 | −116.82213 |  | 0.0939 |
| VASP | r2scan+rvv10 (spin) | 500 | Sr4Cu6O10 | 13.012 | 18 | −234.07882 |  | 0.3944 |
| VASP | r2scan+rvv10 (spin) | 500 | Sr4Cu6O10 | 13.012 | 18 | −233.63524 |  | 0.2057 |
| VASP | r2scan+rvv10 (spin) | 500 | Sr4Cu6O10 | 13.012 | 18 | −233.63888 |  | 0.2006 |
| VASP | r2scan+rvv10 (spin) | 600 | Sr4Cu6O10 | 12.995 | 9 | −234.07000 | −0.040 | 0.0057 |
| VASP | r2scan+rvv10 (spin) | 500 | Sr2Cu1O3 | 14.462 | 17 | −81.14163 |  | 0.0992 |
| VASP | r2scan+rvv10 (spin) | 600 | Sr2Cu1O3 | 14.334 | 26 | −81.05845 | −0.146 | 0.0108 |
| VASP | r2scan+rvv10 | 500 | Sr2Cu1O3 | 14.334 | 40 | −81.15270 |  | 0.1151 |
| VASP | r2scan+rvv10 (spin) | 500 | Sr2Cu1O3 | 14.334 | 40 | −81.11507 |  | 0.0648 |
| VASP | r2scan+rvv10 (spin) | 500 | Sr2Cu1O3 | 14.334 | 40 | −81.11494 |  | 0.0708 |
| VASP | r2scan+rvv10 (spin) | 500 | Sr4Cu2O6 | 14.334 | 39 | −162.44167 |  | 0.0568 |
| VASP | r2scan+rvv10 (spin) | 500 | Sr2Cu1O3 | 14.334 | 49 | −81.11515 |  | 0.0641 |
| VASP | r2scan+rvv10 (spin) | 500 | Sr2Cu1O3 | 14.334 | 49 | −81.11509 |  | 0.0659 |
| VASP | r2scan+rvv10 (spin) | 500 | Sr4Cu2O6 | 14.334 | 27 | −162.22462 |  | 0.0799 |
| VASP | r2scan+rvv10 (spin) | 500 | Sr4Cu2O6 | 14.334 | 39 | −162.22776 |  | 0.0597 |
| VASP | r2scan+rvv10 (spin) | 500 | Sr2Cu1O3 | 14.334 | 48 | −81.15233 |  | 0.1149 |
| VASP | r2scan+rvv10 (spin) | 500 | Sr2Cu1O3 | 14.334 | 48 | −81.11464 |  | 0.0663 |
| VASP | r2scan+rvv10 (spin) | 500 | Sr4Cu2O6 | 14.334 | 39 | −162.43886 |  | 0.0547 |
| VASP | r2scan+rvv10 (spin) | 500 | Sr2Cu1O3 | 14.334 | 48 | −81.14289 |  | 0.1039 |
| VASP | r2scan+rvv10 (spin) | 500 | Sr2Cu1O3 | 14.334 | 48 | −81.14289 |  | 0.1041 |
| VASP | r2scan+rvv10 (spin) | 600 | Sr4Cu2O6 | 14.334 | 39 | −162.42392 | −0.261 | 0.0611 |
| VASP | r2scan+rvv10 (spin) | 500 | Sr1Cu2O3 | 13.174 | 19 | −67.24128 |  | 0.0741 |
| VASP | r2scan+rvv10 (spin) | 600 | Sr1Cu2O3 | 13.008 | 27 | −67.23516 | 0.179 | 0.0364 |
| VASP | r2scan+rvv10 | 500 | Sr1Cu2O3 | 13.008 | 42 | −67.22346 |  | 0.2454 |
| VASP | r2scan+rvv10 (spin) | 500 | Sr1Cu2O3 | 13.008 | 42 | −67.23418 |  | 0.0923 |
| VASP | r2scan+rvv10 (spin) | 500 | Sr1Cu2O3 | 13.008 | 42 | −67.22346 |  | 0.2476 |
| VASP | r2scan+rvv10 (spin) | 500 | Sr2Cu4O6 | 13.008 | 28 | −134.46513 |  | 0.1528 |
| VASP | r2scan+rvv10 (spin) | 500 | Sr1Cu2O3 | 13.008 | 45 | −67.23393 |  | 0.1334 |
| VASP | r2scan+rvv10 (spin) | 500 | Sr2Cu4O6 | 13.008 | 33 | −134.88588 |  | 0.2111 |
| VASP | r2scan+rvv10 (spin) | 500 | Sr2Cu4O6 | 13.008 | 28 | −134.44547 |  | 0.2653 |
| VASP | r2scan+rvv10 (spin) | 500 | Sr2Cu4O6 | 13.008 | 33 | −134.71009 |  | 0.3392 |
| VASP | r2scan+rvv10 (spin) | 500 | Sr2Cu4O6 | 13.008 | 25 | −134.46878 |  | 0.1412 |
| VASP | r2scan+rvv10 (spin) | 500 | Sr2Cu4O6 | 13.008 | 35 | −134.70757 |  | 0.3379 |
| VASP | r2scan+rvv10 (spin) | 500 | Sr2Cu4O6 | 13.008 | 25 | −134.45343 |  | 0.2825 |
| VASP | r2scan+rvv10 (spin) | 600 | Sr2Cu4O6 | 13.008 | 44 | −134.85971 | 0.028 | 0.2172 |
| VASP | r2scan+rvv10 (spin) | 600 | Sr2Cu4O6 | 13.006 | 44 | −134.87123 | −0.025 | 0.0030 |
